# A molecule's splitting by DFT for F1-1: SrNb5Pt3

Its self-consistent runs, the preliminary ones and those for corrections included. Energies and band edges depend on the cutoff and k-points, and different programs and functionals share no zero. A gap that is reported also takes in k-points off these meshes
| Program | Functional | Cutoff (eV) | Cell | Å³/atom | k-points | Energy (eV) | Band edges on its mesh (eV) | Pressure (GPa) | Largest force (eV/Å) |
| --- | --- | --- | --- | --- | --- | --- | --- | --- | --- |
| Our DFT code | r2scan | 500 | Sr4Nb20Pt12 | 18.642 | 10 | −255950.58587 |  | 1.401 | 0.0425 |
| Our DFT code | r2scan | 500 | Sr4Nb20Pt12 | 18.822 | 31 | −255950.56393 |  | −0.000 | 0.0034 |
| Our DFT code | r2scan | 500 | Sr4Nb20Pt12 | 18.822 | 82 | −255950.57589 |  | −0.014 | 0.0440 |
| Our DFT code | r2scan | 500 | Sr4Pt12Nb20 | 37.329 | 20 | −255946.44734 |  | −0.891 | 0.4404 |
| Our DFT code | r2scan | 500 | N2 | 975.000 | 1 | −769.62410 | −10.6329 −1.5162 | 0.000 | 0.0026 |
| Our DFT code | r2scan | 500 | Sr4Pt12Nb20N2 | 35.364 | 10 | −256714.47833 |  | −0.755 | 0.5421 |
| Our DFT code | r2scan | 500 | Sr4Pt12Nb20 | 37.329 | 10 | −255946.42296 |  | −0.906 | 0.4588 |
| Our DFT code | r2scan | 500 | Sr4Pt12Nb20N2 | 35.364 | 10 | −256714.13063 |  | −0.844 | 0.9016 |
| Our DFT code | r2scan | 500 | Sr4Pt12Nb20 | 37.329 | 10 | −255946.42299 |  | −0.906 | 0.4587 |
| Our DFT code | r2scan | 500 | Sr4Pt12Nb20N2 | 35.364 | 10 | −256714.30457 |  | −0.749 | 0.5698 |
| Our DFT code | r2scan | 500 | Sr4Pt12Nb20N2 | 35.364 | 10 | −256714.43410 |  | −0.272 | 1.3956 |
| Our DFT code | r2scan | 500 | Sr4Pt12Nb20N2 | 35.364 | 10 | −256714.20010 |  | −0.880 | 1.7812 |
| Our DFT code | r2scan | 500 | Sr4Pt12Nb20N2 | 35.364 | 10 | −256714.26245 |  | −0.791 | 0.6401 |
| Our DFT code | r2scan | 500 | Sr4Pt12Nb20N2 | 35.364 | 10 | −256714.46281 |  | −0.295 | 1.3063 |
| Our DFT code | r2scan | 500 | Sr4Pt12Nb20N2 | 35.364 | 10 | −256714.46766 |  | −0.237 | 1.2226 |
| Our DFT code | r2scan | 500 | Sr4Pt12Nb20N2 | 35.364 | 10 | −256714.46799 |  | −0.230 | 1.2688 |
| Our DFT code | r2scan | 500 | Sr4Pt12Nb20N2 | 35.364 | 10 | −256714.62344 |  | −0.160 | 1.4046 |
| Our DFT code | r2scan | 500 | Sr4Pt12Nb20N2 | 35.364 | 10 | −256714.47768 |  | −0.828 | 0.6024 |
| Our DFT code | r2scan | 500 | Sr4Pt12Nb20N2 | 35.364 | 10 | −256714.56716 |  | −0.689 | 0.8253 |
| Our DFT code | r2scan | 500 | Sr4Pt12Nb20N2 | 35.364 | 10 | −256716.04981 |  | −0.943 | 0.8670 |
| Our DFT code | r2scan | 500 | Sr4Pt12Nb20N2 | 35.364 | 10 | −256716.04394 |  | −0.923 | 1.1059 |
| Our DFT code | r2scan | 500 | Sr4Pt12Nb20N2 | 35.364 | 10 | −256716.11025 |  | −0.978 | 0.4586 |
| Our DFT code | r2scan | 500 | Sr4Pt12Nb20N2 | 35.364 | 10 | −256716.19421 |  | −0.880 | 0.4585 |
| Our DFT code | r2scan | 500 | Sr4Pt12Nb20N2 | 35.364 | 10 | −256716.18734 |  | −0.849 | 0.4883 |
| Our DFT code | r2scan | 500 | Sr4Pt12Nb20N2 | 35.364 | 10 | −256716.18081 |  | −0.848 | 0.5760 |
| Our DFT code | r2scan | 500 | Sr4Pt12Nb20N2 | 35.364 | 10 | −256716.17818 |  | −0.836 | 0.6547 |
| Our DFT code | r2scan | 500 | Sr4Pt12Nb20N2 | 35.364 | 10 | −256716.20880 |  | −0.876 | 0.6343 |
| Our DFT code | r2scan | 500 | Sr4Pt12Nb20N2 | 35.364 | 10 | −256716.32590 |  | −0.886 | 0.7805 |
| Our DFT code | r2scan | 500 | Sr4Pt12Nb20N2 | 35.364 | 10 | −256716.35988 |  | −0.917 | 0.7680 |
| Our DFT code | r2scan | 500 | Sr4Pt12Nb20N2 | 35.364 | 10 | −256716.28626 |  | −0.885 | 0.5380 |
| Our DFT code | r2scan | 500 | Sr4Pt12Nb20N2 | 35.364 | 10 | −256716.25930 |  | −0.885 | 0.5294 |
| Our DFT code | r2scan | 500 | Sr4Pt12Nb20N2 | 35.364 | 10 | −256715.93781 |  | −0.717 | 0.6214 |
| Our DFT code | r2scan | 500 | Sr4Pt12Nb20N2 | 35.364 | 10 | −256715.93531 |  | −0.885 | 0.7192 |
| Our DFT code | r2scan | 500 | Sr4Pt12Nb20N2 | 35.364 | 10 | −256716.29898 |  | −0.884 | 0.5539 |
| Our DFT code | r2scan | 500 | Sr4Pt12Nb20N2 | 35.364 | 10 | −256716.29943 |  | −0.898 | 0.5899 |
| Our DFT code | r2scan | 500 | Sr4Pt12Nb20N2 | 35.364 | 10 | −256716.24293 |  | −0.934 | 0.5927 |
| Our DFT code | r2scan | 500 | Sr4Pt12Nb20N2 | 35.364 | 10 | −256716.38283 |  | −0.745 | 0.7394 |
| Our DFT code | r2scan | 500 | Sr4Pt12Nb20N2 | 35.364 | 10 | −256716.18176 |  | −0.859 | 0.5560 |
| Our DFT code | r2scan | 500 | Sr4Pt12Nb20N2 | 35.364 | 10 | −256716.40758 |  | −0.819 | 0.4663 |
| Our DFT code | r2scan | 500 | Sr4Pt12Nb20N2 | 35.364 | 10 | −256716.39694 |  | −0.969 | 0.4281 |
| Our DFT code | r2scan | 500 | Sr4Pt12Nb20N2 | 35.364 | 10 | −256715.27059 |  | −0.489 | 0.4830 |
| Our DFT code | r2scan | 500 | Sr4Pt12Nb20N2 | 35.364 | 22 | −256714.46163 |  | −0.813 | 0.6123 |
| Our DFT code | r2scan | 500 | Sr4Pt12Nb20 | 37.329 | 22 | −255946.44751 |  | −0.889 | 0.4362 |
| Our DFT code | r2scan | 500 | Sr4Pt12Nb20N2 | 35.364 | 22 | −256716.42812 |  | −0.804 | 0.4379 |
| Our DFT code | r2scan | 500 | Sr4Pt12Nb20N2 | 35.364 | 22 | −256715.24577 |  | −0.475 | 0.5139 |
